# HSE06 under pressure for F1-1: Ti6Sn2PbBr36

Its self-consistent runs, the preliminary ones and those for corrections included. Energies and band edges depend on the cutoff and k-points, and different programs and functionals share no zero. A gap that is reported also takes in k-points off these meshes
| Program | Functional | Cutoff (eV) | Cell | Å³/atom | k-points | Energy (eV) | Band edges on its mesh (eV) | Pressure (GPa) | Largest force (eV/Å) |
| --- | --- | --- | --- | --- | --- | --- | --- | --- | --- |
| Our DFT code | r2scan+rvv10 | 500 | Pb1Ti6Sn2Br36 | 34.517 | 11 | −139556.12344 | 0.9427 2.8930 | −0.039 | 0.0017 |
| Our DFT code | r2scan+rvv10 | 500 | Pb1Ti6Sn2Br36 | 34.864 | 11 | −139556.11202 | 0.8564 2.7994 | −0.116 | 0.0022 |
| Our DFT code | r2scan+rvv10 | 500 | Pb1Ti6Sn2Br36 | 34.864 | 11 | −139556.11312 | 0.8457 2.8004 | −0.120 | 0.0003 |
| Our DFT code | r2scan+rvv10 | 500 | Pb1Ti6Sn2Br36 | 34.864 | 11 | −139556.11344 | 0.8422 2.8051 | −0.111 | 0.0016 |
| Our DFT code | r2scan+rvv10 | 500 | Pb1Ti6Sn2Br36 | 33.834 | 11 | −139556.11477 | 1.1355 3.0781 | 0.135 | 0.0007 |
| Our DFT code | r2scan+rvv10 | 500 | Pb1Ti6Sn2Br36 | 35.215 | 11 | −139556.10070 | 0.7539 2.7124 | −0.186 | 0.0019 |
| Our DFT code | hse06 | 500 | Pb1Ti6Sn2Br36 | 34.517 | 2 | −139269.26068 | 0.4914 3.2630 |  |  |
| Our DFT code | r2scan+rvv10 | 500 | Pb1Ti6Sn2Br36 | 33.834 | 6 | −139556.11473 | 1.1054 3.0782 |  |  |
| Our DFT code | r2scan+rvv10 | 500 | Pb1Ti6Sn2Br36 | 34.517 | 5 | −139556.12323 | 0.9314 2.8929 |  |  |
| Our DFT code | r2scan+rvv10 | 500 | Pb1Ti6Sn2Br36 | 35.215 | 5 | −139556.10050 | 0.7388 2.7123 |  |  |
| Our DFT code | hse06 | 500 | Pb1Ti6Sn2Br36 | 33.834 | 2 | −139268.99995 | 0.6914 3.4369 |  |  |
| Our DFT code | hse06 | 500 | Pb1Ti6Sn2Br36 | 34.517 | 2 | −139269.25605 | 0.4935 3.2526 |  |  |
| Our DFT code | hse06 | 500 | Pb1Ti6Sn2Br36 | 35.215 | 2 | −139269.48055 | 0.3018 3.0726 |  |  |
